# Thermoelectric transport: LaYb2Ge3F19, polymorph S16

The bands are VASP's, in r²SCAN, with a Hubbard U where the polymorph has one.

The nominal charges in LaYb2Ge3F19 are La +3, Yb +2, Ge +4 and F -1.

Conditions
Spin–orbit coupling is left out, though it's strong in the open f shell of Yb. So the moments are of spin alone, and wherever f states carry the current these values may be off by far more than their error bars.

Flat bands
The holes and the electrons of S16 have a mass over 30, so a band's Seebeck coefficient doesn't apply to them.

Spins
U − J is 6.9 eV on Yb f, as fixed by matching HSE06's gap in this compound. The moments were started opposed, as in the lowest of the calculated orders that fit this cell, and the cell ended with 0.0 μB. That state is kept at every temperature.

No power factor or zT
Neither is given for holes and electrons, since their scattering wasn't calculated.
